# Local structure and the atoms' vibrations: TaTlRuO5, polymorph F3

The nominal charges in TaTlRuO5 are Ta +5, Tl +1, Ru +4 and O -2.

Local structure and the atoms' vibrations of polymorph F3: near contacts, from the learned potential's harmonic phonons
Polymorph F3's values are those of ordering F3-1 (P-1, 64 atoms) alone. It stands for 100% of the weight at 300 K, which is its own and that of any other orderings that weren't calculated and are assigned to it. It is periodic, so disorder among the sites isn't included.
| Pair | Contacts in the primitive cell | Mean length (Å) | Static variance (Å²) | Thermal σ² at 20 K (Å²) | At 300 K | Range of lengths (Å) | Range of σ² at 300 K |
| --- | --- | --- | --- | --- | --- | --- | --- |
| Ru–O | 24 | 1.993 | 0.0097 | 0.0023 | 0.0030 | 1.788 to 2.095 | 0.0017 to 0.0036 |
| Ta–O | 24 | 2.004 | 0.0118 | 0.0023 | 0.0034 | 1.862 to 2.218 | 0.0019 to 0.0064 |
| Tl–O | 22 | 2.794 | 0.0357 | 0.0047 | 0.0210 | 2.559 to 3.167 | 0.0137 to 0.0296 |

The atoms' vibrations in F3, where β is the reduced partition function ratio for a nominal isotope one unit heavier than the element's mean mass
| Element | Kinetic energy at 300 K (meV) | Mean force constant (N/m) | 1000 ln β per mass unit at 300 K | At 600 K |
| --- | --- | --- | --- | --- |
| O | 55.54 | 242 | 38.14 | 10.46 |
| Ru | 45.52 | 588 | 2.55 | 0.68 |
| Ta | 42.02 | 501 | 0.69 | 0.18 |
| Tl | 39.04 | 43 | 0.05 | 0.01 |

Limits and warnings
The motion is harmonic, so the peaks are symmetric. These values have no error bar of their own.
The potential has no spins, so magnetic order, its heat capacity and its coupling to the lattice are left out.
For Tl in F3 40% of the rms force isn't harmonic at 300 K, so that element's motion is rough from there.
No separate long-range electric term is added to the phonons, so the splitting of longitudinal from transverse optical modes is missing at Γ and rough near it.

Wall time and hardware
The phonons, the pair distributions and the neutron spectra together, in the learned potential, for F3 (32 atoms in the cell): 49 s on one H100 and 20 CPU cores, both shared with up to five other calculations.
